# The filling of voids for S1: Ba5Mg4Br18

Its self-consistent runs, the preliminary ones and those for corrections included. Energies and band edges depend on the cutoff and k-points, and different programs and functionals share no zero
| Program | Functional | Cutoff (eV) | Cell | Å³/atom | k-points | Energy (eV) | Pressure (GPa) | Largest force (eV/Å) |
| --- | --- | --- | --- | --- | --- | --- | --- | --- |
| VASP | r2scan+rvv10 (spin) | 500 | Ba5Mg4Br18 | 31.779 | 5 | −445.97740 |  | 0.0123 |
| VASP | r2scan+rvv10 | 600 | Ba5Mg4Br18 | 31.760 | 3 | −445.98756 | 0.007 | 0.0043 |
| VASP | r2scan+rvv10 (spin) | 500 | Ba5Mg4Br18H1 | 31.162 | 5 | −446.53702 |  | 3.0811 |
| VASP | r2scan+rvv10 (spin) | 600 | Ba5Mg4Br18H1 | 31.213 | 3 | −447.17062 | −0.005 | 0.0354 |
| VASP | r2scan+rvv10 (spin) | 500 | Ba5Mg4Br18H1 | 30.700 | 5 | −447.17909 |  | 0.3929 |
| VASP | r2scan+rvv10 (spin) | 600 | Ba5Mg4Br18H1 | 30.780 | 3 | −447.25742 | 0.001 | 0.0200 |
| VASP | r2scan+rvv10 (spin) | 500 | Ba5Mg4Br18H1 | 30.780 | 5 | −447.24574 |  | 0.0222 |
| VASP | r2scan+rvv10 (spin) | 600 | Ba5Mg4Br18H1 | 30.777 | 5 | −447.26745 | 0.001 | 0.0108 |
| VASP | r2scan+rvv10 | 500 | Ba5Mg4Br18H1 | 30.777 | 5 | −446.48419 |  | 0.3376 |
| VASP | r2scan+rvv10 (spin) | 500 | Ba5Mg4Br18H1 | 30.777 | 5 | −447.24600 |  | 0.0099 |
| VASP | r2scan+rvv10 (spin) | 600 | Ba5Mg4Br18H1 | 30.777 | 18 | −447.26914 | 0.016 | 0.0103 |
| VASP | r2scan+rvv10 | 600 | Ba5Mg4Br18H1 | 30.715 | 5 | −446.59300 | 0.002 | 0.0044 |
| VASP | r2scan+rvv10 | 600 | Ba5Mg4Br18H1 | 30.707 | 18 | −446.59398 | −0.000 | 0.0014 |
| VASP | r2scan+rvv10 | 600 | Ba5Mg4Br18H1 | 30.707 | 32 | −446.59399 | 0.013 | 0.0010 |
| VASP | r2scan+rvv10 (spin) | 500 | H2 | 11.780 | 30 | −6.81535 |  | 0.0908 |
| VASP | r2scan+rvv10 | 600 | H2 | 12.342 | 18 | −6.82594 | −0.005 | 0.0026 |
| VASP | r2scan+rvv10 | 600 | H2 | 92.853 | 18 | −6.81724 | 0.263 | 0.1970 |
| VASP | r2scan+rvv10 | 600 | H2 | 10.009 | 6 | −6.82733 | 0.018 | 0.0161 |
| VASP | r2scan+rvv10 | 600 | H2 | 14.231 | 22 | −6.82503 | 0.002 | 0.0010 |
| VASP | r2scan+rvv10 | 600 | H2 | 11.575 | 18 | −6.82564 | −0.002 | 0.0021 |
| VASP | r2scan+rvv10 (spin) | 500 | Ba4Br8 | 34.482 | 6 | −244.60674 |  | 0.0300 |
| VASP | r2scan+rvv10 | 600 | Ba4Br8 | 33.643 | 6 | −244.63729 | 0.013 | 0.0059 |
| VASP | r2scan+rvv10 | 600 | Ba4Br8 | 33.643 | 16 | −244.64337 | 0.022 | 0.0074 |
| VASP | r2scan+rvv10 (spin) | 500 | Mg1Br2 | 27.920 | 12 | −35.28991 |  | 0.0003 |
| VASP | r2scan+rvv10 | 600 | Mg1Br2 | 26.528 | 9 | −35.29247 | −0.004 | 0.0008 |
| VASP | r2scan+rvv10 | 600 | Mg1Br2 | 26.528 | 38 | −35.30372 | −0.064 | 0.0058 |
| VASP | r2scan+rvv10 (spin) | 500 | H4 | 16.113 | 15 | −13.61795 |  | 0.0800 |
| VASP | r2scan+rvv10 | 600 | H4 | 82.450 | 12 | −13.63370 | 0.179 | 0.0943 |
| VASP | r2scan+rvv10 (spin) | 500 | Ba4Mg2Br12 | 33.030 | 6 | −315.06217 |  | 0.0301 |
| VASP | r2scan+rvv10 | 600 | Ba4Mg2Br12 | 31.975 | 5 | −315.12003 | 0.022 | 0.0057 |
| VASP | r2scan+rvv10 | 600 | Ba4Mg2Br12 | 31.975 | 14 | −315.12124 | 0.033 | 0.0058 |
| VASP | r2scan+rvv10 (spin) | 600 | Ba5Mg4Br18H1 | 30.777 | 18 | −447.26915 | 0.020 | 0.0103 |
